# Thermal conductivity of the lattice: K3AgSe2O6, polymorph S21

The nominal charges in K3AgSe2O6 are K +1, Ag +1, Se +4 and O -2.

Thermal conductivity of the lattice of polymorph S21, from three-phonon and isotope scattering in the learned potential (phono3py, relaxation times, with the terms between branches)
| T (K) | Mean over directions (W/(m K)) | Share from coherence between branches |
| --- | --- | --- |
| 100 | 1.63 | 9% |
| 200 | 0.930 | 26% |
| 300 | 0.762 | 38% |
| 600 | 0.608 | 58% |
| 900 | 0.556 | 68% |

At 300 K, in W/(m K)
| Mean | Error bar | Along a | Along b | Along c | Mean with 30 nm grains |
| --- | --- | --- | --- | --- | --- |
| 0.76 | ±0.13 | 0.910 | 0.529 | 0.816 | 0.640 |

Sources of the error bar of S21, added in quadrature
| Source | Arithmetic | Change (W/(m K)) |
| --- | --- | --- |
| Mesh, carried on to an endless one | (0.762 − 0.721)/(∛(240/105) − 1) | 0.129 |
| Range of the constants | 0.722 − 0.721 | 0.001 |

Diffusivity κ/C and effusivity √(κC) of S21, from the mean conductivity and the harmonic heat capacity
| T (K) | κ (W/(m K)) | C (MJ/(m³ K)) | Diffusivity (mm²/s) | Effusivity (W √s/(m² K)) |
| --- | --- | --- | --- | --- |
| 100 | 1.63 | 1.22 | 1.33 | 1410 |
| 300 | 0.762 | 1.97 | 0.386 | 1230 |
| 600 | 0.608 | 2.26 | 0.270 | 1170 |

The modes of S21 at 300 K, with medians weighted by the heat carried as particles
| Median frequency (THz) | Speed (km/s) | Lifetime (ps) | Mean free path (nm) |
| --- | --- | --- | --- |
| 1.0 | 1.61 | 4.9 | 9.2 |

Anharmonicity of S21
| T (K) | Width ÷ frequency, capped at 100%, mean by heat capacity | Heat capacity in overdamped modes | Anharmonic share of the rms force |
| --- | --- | --- | --- |
| 100 | 1.6% | 0.0% | 19% |
| 300 | 4.6% | 0.0% | 30% |
| 600 | 8.6% | 0.0% | 43% |

Limits and warnings
The bar is the mean's alone, and covers the mesh and the range of the third-order constants, but those constants weren't tested against DFT for S21. It doesn't cover the harmonic supercell's size, four-phonon scattering, the shift of frequencies with temperature or defects, which may matter more.
A screw axis or glide plane pairs bands on the zone's faces. Where the mesh has points there, their heat can be counted as coherence, so that share may be too high and the particle part too low. The total is hardly affected, but the figures for grains and free paths rest on the particle part.
In S21 43% of the rms force at 600 K isn't harmonic, so its values at that temperature and above are rough.
For Ag in S21 46% of the rms force isn't harmonic at 300 K, so that element's motion is rough from there.
No separate long-range electric term is added to the phonons, so the splitting of longitudinal from transverse optical modes is missing at Γ and rough near it.
The values are for a perfect crystal, and assume that the phase survives at each temperature.

Wall time and hardware
The test of anharmonicity, the third-order constants and phono3py's three runs, in the learned potential, for S21 (24 atoms in the cell): 301 s on one H100 and 20 CPU cores, both shared with up to five other calculations.


The mesh misses the longest sound waves, which its part of the bar doesn't cover. In other structures that left the conductivity
  too low as a rule, most of all when cold. The Lorentzian lines also overstate the terms between branches, by up to 2% of the
  mean at 300 K in a rough test with damped oscillators, and by more when hot.